# A search for the first decomposition for F2-1: SrMnAg2I8

Its self-consistent runs, the preliminary ones and those for corrections included. Energies and band edges depend on the cutoff and k-points, and different programs and functionals share no zero
| Program | Functional | Cutoff (eV) | Cell | Å³/atom | k-points | Energy (eV) | Pressure (GPa) | Largest force (eV/Å) |
| --- | --- | --- | --- | --- | --- | --- | --- | --- |
| VASP | r2scan+rvv10 (spin) | 500 | Ag4I4 | 34.133 | 8 | −174.39023 |  | 0.0677 |
| VASP | r2scan+rvv10 | 600 | Ag4I4 | 32.154 | 4 | −174.52111 | 0.019 | 0.0137 |
| VASP | r2scan+rvv10 | 600 | Ag4I4 | 32.154 | 16 | −174.55672 | −0.106 | 0.0187 |
| VASP | r2scan+rvv10 (spin) | 500 | Mn1I2 | 36.923 | 12 | −67.12734 |  | 0.0437 |
| VASP | r2scan+rvv10 (spin) | 600 | Mn1I2 | 33.829 | 7 | −67.17642 | −0.027 | 0.0048 |
| VASP | r2scan+rvv10 (spin) | 600 | Mn1I2 | 33.783 | 7 | −67.17637 | −0.005 | 0.0010 |
| VASP | r2scan+rvv10 (spin) | 500 | Mn2I4 | 33.783 | 13 | −134.33515 |  | 0.0160 |
| VASP | r2scan+rvv10 (spin) | 500 | Mn1I2 | 33.783 | 14 | −67.16608 |  | 0.0039 |
| VASP | r2scan+rvv10 (spin) | 500 | Mn1I2 | 33.783 | 12 | −67.16227 |  | 0.0032 |
| VASP | r2scan+rvv10 (spin) | 500 | Mn2I4 | 33.783 | 7 | −134.33690 |  | 0.0056 |
| VASP | r2scan+rvv10 (spin) | 500 | Mn2I4 | 33.783 | 16 | −134.33542 |  | 0.0162 |
| VASP | r2scan+rvv10 (spin) | 600 | Mn1I2 | 33.783 | 31 | −67.17980 | −0.011 | 0.0030 |
| VASP | r2scan+rvv10 (spin) | 500 | Sr4I8 | 43.413 | 6 | −296.23889 |  | 0.0494 |
| VASP | r2scan+rvv10 | 600 | Sr4I8 | 42.576 | 5 | −296.23438 | −0.005 | 0.0043 |
| VASP | r2scan+rvv10 | 600 | Sr4I8 | 42.576 | 15 | −296.26948 | −0.051 | 0.0083 |
| VASP | r2scan+rvv10 (spin) | 500 | I8Sr2 | 44.530 | 7 | −245.36999 |  | 0.0722 |
| VASP | r2scan+rvv10 | 600 | I8Sr2 | 42.942 | 7 | −245.41367 | −0.003 | 0.0056 |
| VASP | r2scan+rvv10 | 600 | I8Sr2 | 42.942 | 31 | −245.41454 | −0.010 | 0.0055 |
| VASP | r2scan+rvv10 (spin) | 500 | Ag2I4Mn1 | 38.542 | 5 | −154.11462 |  | 0.0352 |
| VASP | r2scan+rvv10 (spin) | 600 | Ag2I4Mn1 | 36.320 | 5 | −154.21439 | 0.007 | 0.0120 |
| VASP | r2scan+rvv10 (spin) | 500 | Ag4I8Mn2 | 36.320 | 5 | −308.32549 |  | 0.0127 |
| VASP | r2scan+rvv10 (spin) | 500 | Ag2I4Mn1 | 36.320 | 5 | −154.16179 |  | 0.0114 |
| VASP | r2scan+rvv10 (spin) | 500 | Ag4I8Mn2 | 36.320 | 4 | −308.32857 |  | 0.0120 |
| VASP | r2scan+rvv10 (spin) | 600 | Ag2I4Mn1 | 36.320 | 12 | −154.25640 | −0.088 | 0.0149 |
| VASP | r2scan+rvv10 (spin) | 500 | Sr8I16 | 42.428 | 5 | −592.38170 |  | 0.0260 |
| VASP | r2scan+rvv10 | 600 | Sr8I16 | 41.345 | 3 | −592.42835 | 0.030 | 0.0028 |
| VASP | r2scan+rvv10 | 600 | Sr8I16 | 41.345 | 10 | −592.45163 | −0.007 | 0.0042 |
| VASP | r2scan+rvv10 (spin) | 500 | Ag2I4 | 38.207 | 13 | −135.80937 |  | 0.0800 |
| VASP | r2scan+rvv10 | 600 | Ag2I4 | 34.764 | 10 | −135.93161 | −0.004 | 0.0144 |
| VASP | r2scan+rvv10 | 600 | Ag2I4 | 34.999 | 10 | −135.89574 | −0.051 | 0.0079 |
| VASP | r2scan+rvv10 | 600 | Ag2I4 | 34.999 | 55 | −135.90634 | −0.094 | 0.0370 |
| VASP | r2scan+rvv10 (spin) | 500 | Mn1I2 | 36.247 | 8 | −67.14317 |  | 0.0378 |
| VASP | r2scan+rvv10 (spin) | 600 | Mn1I2 | 34.317 | 8 | −67.14435 | −0.008 | 0.0014 |
| VASP | r2scan+rvv10 (spin) | 500 | Mn2I4 | 34.317 | 13 | −134.32696 |  | 0.0137 |
| VASP | r2scan+rvv10 (spin) | 500 | Mn1I2 | 34.317 | 10 | −67.16322 |  | 0.0173 |
| VASP | r2scan+rvv10 (spin) | 500 | Mn1I2 | 34.317 | 8 | −67.16293 |  | 0.0169 |
| VASP | r2scan+rvv10 (spin) | 500 | Mn2I4 | 34.317 | 5 | −134.32331 |  | 0.0186 |
| VASP | r2scan+rvv10 (spin) | 500 | Mn1I2 | 34.317 | 10 | −67.15896 |  | 0.0173 |
| VASP | r2scan+rvv10 (spin) | 500 | Mn2I4 | 34.317 | 21 | −134.33127 |  | 0.0126 |
| VASP | r2scan+rvv10 (spin) | 500 | Mn1I2 | 34.317 | 20 | −67.16371 |  | 0.0177 |
| VASP | r2scan+rvv10 (spin) | 600 | Mn1I2 | 34.317 | 28 | −67.17629 | −0.173 | 0.0170 |
